# Excerpts of the DFT runs: Mg5Zn8Sn5O4F28

Calculated with VASP (r²SCAN+rVV10).

The nominal charges in Mg5Zn8Sn5O4F28 are Mg +2, Zn +2, Sn +2, O -2 and F -1.

VASP, the last line of OSZICAR for every state that had DFT:
polymorph F1, state F1-1, 50 atoms: 1 F= -.44819700E+03 E0= -.44819700E+03  d E =-.137583E-21
    E0 / atoms = -448.19700 / 50 = -8.96394 eV
polymorph F2, state F2-1, 50 atoms: 1 F= -.44818416E+03 E0= -.44818416E+03  d E =-.113297E-14
    E0 / atoms = -448.18416 / 50 = -8.96368 eV
polymorph F3, state F3-1, 50 atoms: 1 F= -.44813772E+03 E0= -.44813772E+03  d E =-.465145E-31
    E0 / atoms = -448.13772 / 50 = -8.96275 eV
polymorph S5, state S5, 50 atoms: 1 F= -.44809566E+03 E0= -.44809566E+03  d E =-.186342E-21
    E0 / atoms = -448.09566 / 50 = -8.96191 eV
polymorph S6, state S6, 50 atoms: 1 F= -.44808987E+03 E0= -.44808987E+03  d E =-.127821E-13
    E0 / atoms = -448.08987 / 50 = -8.96180 eV
polymorph S7, state S7, 50 atoms: 1 F= -.44808254E+03 E0= -.44808254E+03  d E =-.242609E-32
    E0 / atoms = -448.08254 / 50 = -8.96165 eV
polymorph S8, state S8, 50 atoms: 1 F= -.44805842E+03 E0= -.44805842E+03  d E =-.224694E-27
    E0 / atoms = -448.05842 / 50 = -8.96117 eV
polymorph S10, state S10, 50 atoms: 1 F= -.44805134E+03 E0= -.44805134E+03  d E =-.839528E-33
    E0 / atoms = -448.05134 / 50 = -8.96103 eV
polymorph S86, state S86, 50 atoms: 1 F= -.44750791E+03 E0= -.44750791E+03  d E =-.102416E-13
    E0 / atoms = -447.50791 / 50 = -8.95016 eV
polymorph F1, state F1-SQS, 50 atoms: 1 F= -.44594378E+03 E0= -.44594378E+03  d E =-.285931E-14
    E0 / atoms = -445.94378 / 50 = -8.91888 eV
The same for the competing phases that are in no reaction up to 1200 K:
F2Zn (a lone molecule), 3 atoms: 1 F= -.19083836E+02 E0= -.19083836E+02  d E =-.487145E-26
    E0 / atoms = -19.08384 / 3 = -6.36128 eV

VASP's OSZICAR for state F1-1:
       N       E                     dE             d eps       ncg     rms          rms(c)
DAV:   1    -0.448236369297E+03   -0.44824E+03   -0.86363E+00 19152   0.249E+01    0.261E+00
DAV:   2    -0.448168699810E+03    0.67669E-01   -0.69596E-01 16064   0.125E+01    0.139E+00
DAV:   3    -0.448171364434E+03   -0.26646E-02   -0.31610E-01 14672   0.112E+01    0.673E-01
DAV:   4    -0.448176550583E+03   -0.51861E-02   -0.10681E-01 14624   0.701E+00    0.475E-01
DAV:   5    -0.448196269871E+03   -0.19719E-01   -0.20954E-01 19456   0.290E+00    0.358E-01
DAV:   6    -0.448197321682E+03   -0.10518E-02   -0.19931E-02 19000   0.160E+00    0.170E-01
DAV:   7    -0.448197316551E+03    0.51311E-05   -0.62589E-03 18912   0.870E-01    0.117E-01
DAV:   8    -0.448197102296E+03    0.21426E-03   -0.13638E-03 15400   0.632E-01    0.218E-02
DAV:   9    -0.448197084674E+03    0.17622E-04   -0.82471E-04 16024   0.278E-01    0.154E-02
DAV:  10    -0.448197046770E+03    0.37904E-04   -0.23249E-04 12104   0.157E-01    0.133E-02
DAV:  11    -0.448196994938E+03    0.51832E-04   -0.27749E-05  7856   0.113E-01    0.570E-03
DAV:  12    -0.448196999245E+03   -0.43066E-05   -0.21613E-05  7712   0.670E-02
   1 F= -.44819700E+03 E0= -.44819700E+03  d E =-.137583E-21

VASP's OUTCAR for state F1-1, positions and forces, with the atoms in the order O O O O F F F F F F F F F F F F F F F F F F F F F F F F F F F F Mg Mg Mg Mg Mg Zn Zn Zn Zn Zn Zn Zn Zn Sn Sn Sn Sn Sn:
 POSITION                                       TOTAL-FORCE (eV/Angst)
 -----------------------------------------------------------------------------------
      5.72796      6.99632      3.08726         0.010826      0.001530     -0.000982
      3.24286      8.21093      8.13268        -0.000876      0.005291     -0.000473
      2.88197      7.08646      4.94573        -0.012403      0.009006     -0.000695
      1.65266      6.20984      7.20089         0.002730      0.002442     -0.000935
      6.00720      5.36690      1.07113        -0.001087      0.003781      0.000279
      6.14031      7.80781      8.55094         0.000374      0.001795     -0.003792
      4.21494      4.47023      3.38886         0.000672     -0.001666      0.002028
      1.64578      3.85323      0.43058        -0.002632      0.002480      0.006018
      2.71492      2.19951      2.70151        -0.003360      0.002387      0.000145
      2.81039      4.51481      9.61463        -0.002129     -0.001767     -0.002407
      4.85040      0.73549      1.57463         0.000064      0.002422     -0.001908
      6.26283      3.04194      2.35237         0.006145      0.002277      0.000774
      6.28442     10.50891      7.22815         0.007400     -0.001045     -0.001950
      3.33713      5.82231      1.18508        -0.003827     -0.001033      0.002016
      4.14118      3.30229      0.53740         0.002293     -0.000364      0.001923
      1.96991     12.61081      8.78036         0.000926     -0.002888     -0.002558
      3.89117      8.70932      0.87328        -0.000984     -0.000843      0.004304
      3.83027      9.73740      5.95101         0.002127      0.003002     -0.000164
      6.37682      5.30485      9.34636         0.001816      0.000980      0.000051
      4.18739     10.56494      8.93530         0.006290      0.002342     -0.005607
      1.58309      4.96361      3.06259         0.001671      0.000142      0.000006
      5.53221      7.70055      6.07967        -0.002436     -0.000484     -0.004348
      5.77681     12.94137      8.73926        -0.000818      0.003941      0.001359
      4.67155      1.76474      4.60400         0.000102      0.000507     -0.003785
      3.29775      2.41094      6.82255        -0.016976     -0.004376     -0.002630
      4.38364      5.48855      7.38782        -0.000236      0.000557      0.000643
      6.64622      8.20704      0.87194        -0.004344     -0.000879     -0.005666
      6.84480      9.35302      3.82578        -0.000967     -0.006537      0.005291
      6.57454      5.18566      5.24800        -0.008594      0.003358     -0.008427
      3.93993      9.59713      3.41653         0.002515     -0.004394      0.001150
      0.91302      1.67557      4.68880        -0.009003     -0.013928      0.008026
      1.85421     10.34873      1.67959         0.003273     -0.003619     -0.002294
      2.95330      4.00127      2.00353         0.004570     -0.000715      0.001157
      6.09202      3.51911      0.44399        -0.001584      0.000672     -0.000259
      3.84159     10.51040      1.64324         0.001338      0.000174     -0.001597
      3.87540     12.58094      8.77822        -0.000838      0.001383      0.002903
      6.13674      0.05044      0.14298         0.000545      0.004149     -0.001659
      6.08479      1.26101      3.16087         0.005132     -0.003135     -0.005173
      3.01125      6.30204      8.73186         0.002697     -0.004195     -0.010705
      4.93645      9.08251      7.54858        -0.000189      0.011988      0.007243
      4.96586      7.06968      1.23190         0.002025     -0.002312     -0.004589
      3.71995     11.26150      4.66618         0.006531     -0.001142      0.014099
      6.20736      6.05500      7.27809        -0.007415      0.008481      0.001949
      6.05841      4.99435      3.27897        -0.003013     -0.008881     -0.002886
      4.55903      7.85763      4.34490        -0.005595     -0.008269      0.004148
      5.49224      2.54769      6.61649         0.000182      0.005077      0.004800
      2.13019      9.53281      9.34905         0.000818     -0.007228     -0.006728
      2.44957      5.08711      5.52422         0.009892     -0.004764      0.004646
      1.25647      7.74979      2.79683         0.002599      0.007365     -0.007041
      1.89867      8.28238      6.37734         0.003752     -0.003065      0.014301
 -----------------------------------------------------------------------------------
    total drift:                               -0.002406      0.002524      0.031835
